# A search for the first reaction for F1-1: Li18ScAlCrGa2FeP12

Its self-consistent runs, the preliminary ones and those for corrections included. Energies and band edges depend on the cutoff and k-points, and different programs and functionals share no zero
| Program | Functional | Cutoff (eV) | Cell | Å³/atom | k-points | Energy (eV) | Pressure (GPa) | Largest force (eV/Å) |
| --- | --- | --- | --- | --- | --- | --- | --- | --- |
| VASP | r2scan+rvv10 (spin) | 500 | Cr4P4 | 12.566 | 16 | −105.29585 |  | 0.1022 |
| VASP | r2scan+rvv10 (spin) | 600 | Cr4P4 | 12.642 | 22 | −105.38688 | −0.025 | 0.0145 |
| VASP | r2scan+rvv10 | 500 | Cr4P4 | 12.642 | 54 | −104.51342 |  | 0.9898 |
| VASP | r2scan+rvv10 (spin) | 500 | Cr4P4 | 12.642 | 54 | −105.31179 |  | 0.0546 |
| VASP | r2scan+rvv10 (spin) | 500 | Cr4P4 | 12.642 | 54 | −105.20005 |  | 0.3878 |
| VASP | r2scan+rvv10 (spin) | 500 | Cr4P4 | 12.642 | 54 | −105.07382 |  | 0.1153 |
| VASP | r2scan+rvv10 (spin) | 500 | Cr4P4 | 12.642 | 54 | −105.39427 |  | 0.2874 |
| VASP | r2scan+rvv10 (spin) | 500 | Cr8P8 | 12.642 | 40 | −211.20477 |  | 0.1930 |
| VASP | r2scan+rvv10 (spin) | 500 | Cr4P4 | 12.642 | 56 | −105.30949 |  | 0.0571 |
| VASP | r2scan+rvv10 (spin) | 500 | Cr8P8 | 12.642 | 63 | −211.02183 |  | 0.5428 |
| VASP | r2scan+rvv10 (spin) | 500 | Cr8P8 | 12.642 | 40 | −210.54479 |  | 0.3437 |
| VASP | r2scan+rvv10 (spin) | 500 | Cr4P4 | 12.642 | 60 | −105.30817 |  | 0.0484 |
| VASP | r2scan+rvv10 (spin) | 500 | Cr4P4 | 14.426 | 52 | −104.91889 |  | 0.6515 |
| VASP | r2scan+rvv10 (spin) | 500 | Cr4P4 | 14.426 | 52 | −105.14059 |  | 0.3967 |
| VASP | r2scan+rvv10 (spin) | 500 | Cr4P4 | 14.426 | 52 | −104.50033 |  | 0.9989 |
| VASP | r2scan+rvv10 (spin) | 600 | Cr4P4 | 13.763 | 22 | −106.06781 | 0.008 | 0.0073 |
| VASP | r2scan+rvv10 (spin) | 600 | Cr4P4 | 13.739 | 20 | −106.07056 | 0.014 | 0.0074 |
| VASP | r2scan+rvv10 (spin) | 600 | Cr8P8 | 13.069 | 14 | −211.55663 | −0.065 | 0.0115 |
| VASP | r2scan+rvv10 (spin) | 600 | Cr4P4 | 13.980 | 20 | −105.76838 | −0.012 | 0.0201 |
| VASP | r2scan+rvv10 (spin) | 600 | Cr4P4 | 13.968 | 20 | −105.76861 | −0.056 | 0.0129 |
| VASP | r2scan+rvv10 (spin) | 600 | Cr4P4 | 13.739 | 81 | −106.06929 | 0.163 | 0.0183 |
| VASP | r2scan+rvv10 (spin) | 600 | Cr4P4 | 13.968 | 81 | −105.75889 | 0.247 | 0.0158 |
| VASP | r2scan+rvv10 (spin) | 500 | Cr4P4 | 12.566 | 60 | −105.29721 |  | 0.1257 |
| VASP | r2scan+rvv10 (spin) | 500 | Cr4P4 | 12.566 | 60 | −105.38540 |  | 0.3082 |
| VASP | r2scan+rvv10 (spin) | 500 | Cr4P4 | 12.566 | 60 | −105.06675 |  | 0.1953 |
| VASP | r2scan+rvv10 (spin) | 500 | Cr4P4 | 13.739 | 52 | −105.45499 |  | 0.5110 |
| VASP | r2scan+rvv10 (spin) | 500 | Cr4P4 | 13.739 | 52 | −105.99468 |  | 0.0181 |
| VASP | r2scan+rvv10 (spin) | 500 | Cr4P4 | 13.739 | 52 | −105.16076 |  | 1.0538 |
| VASP | r2scan+rvv10 (spin) | 500 | Cr4P4 | 13.739 | 52 | −105.44168 |  | 0.5218 |
| VASP | r2scan+rvv10 (spin) | 500 | Cr8P8 | 13.739 | 32 | −211.28038 |  | 0.5718 |
| VASP | r2scan+rvv10 (spin) | 500 | Fe4P4 | 11.047 | 16 | −99.70680 |  | 0.0627 |
| VASP | r2scan+rvv10 (spin) | 600 | Fe4P4 | 11.061 | 24 | −99.98262 | 0.056 | 0.0172 |
| VASP | r2scan+rvv10 | 500 | Fe4P4 | 11.061 | 60 | −99.33775 |  | 0.3709 |
| VASP | r2scan+rvv10 (spin) | 500 | Fe4P4 | 11.061 | 60 | −99.69493 |  | 0.0404 |
| VASP | r2scan+rvv10 (spin) | 500 | Fe4P4 | 11.061 | 60 | −99.81320 |  | 0.0741 |
| VASP | r2scan+rvv10 (spin) | 500 | Fe4P4 | 11.061 | 60 | −99.85314 |  | 0.0580 |
| VASP | r2scan+rvv10 (spin) | 500 | Fe4P4 | 11.061 | 60 | −99.95762 |  | 0.1458 |
| VASP | r2scan+rvv10 (spin) | 500 | Fe8P8 | 11.061 | 48 | −198.68580 |  | 0.3544 |
| VASP | r2scan+rvv10 (spin) | 500 | Fe4P4 | 11.061 | 63 | −99.69807 |  | 0.0717 |
| VASP | r2scan+rvv10 (spin) | 500 | Fe8P8 | 11.061 | 54 | −198.68128 |  | 0.3595 |
| VASP | r2scan+rvv10 (spin) | 500 | Fe4P4 | 11.061 | 69 | −99.69607 |  | 0.0646 |
| VASP | r2scan+rvv10 (spin) | 500 | Fe8P8 | 11.061 | 54 | −198.68130 |  | 0.3630 |
| VASP | r2scan+rvv10 (spin) | 500 | Fe4P4 | 12.622 | 52 | −98.71057 |  | 0.4208 |
| VASP | r2scan+rvv10 (spin) | 500 | Fe4P4 | 12.622 | 52 | −99.35559 |  | 0.5236 |
| VASP | r2scan+rvv10 (spin) | 500 | Fe4P4 | 12.622 | 52 | −99.05486 |  | 0.4396 |
| VASP | r2scan+rvv10 (spin) | 600 | Fe4P4 | 11.211 | 24 | −100.26757 | 0.251 | 0.0128 |
| VASP | r2scan+rvv10 (spin) | 600 | Fe4P4 | 11.225 | 24 | −100.26800 | 0.118 | 0.0191 |
| VASP | r2scan+rvv10 (spin) | 600 | Fe4P4 | 11.211 | 99 | −100.26298 | 0.175 | 0.0073 |
| VASP | r2scan+rvv10 (spin) | 600 | Fe4P4 | 11.225 | 99 | −100.26297 | −0.047 | 0.0242 |
| VASP | r2scan+rvv10 (spin) | 500 | Li6P2 | 14.714 | 10 | −48.40952 |  | 0.0117 |
| VASP | r2scan+rvv10 | 600 | Li6P2 | 14.565 | 8 | −48.41711 | 0.006 | 0.0061 |
| VASP | r2scan+rvv10 | 600 | Li6P2 | 14.565 | 24 | −48.44381 | −0.128 | 0.0093 |
| VASP | r2scan+rvv10 (spin) | 500 | Sc1P1 | 18.893 | 10 | −25.83370 |  | 0.0000 |
| VASP | r2scan+rvv10 | 600 | Sc1P1 | 18.618 | 29 | −25.85864 | 0.175 | 0.0000 |
| VASP | r2scan+rvv10 (spin) | 500 | Sc1P1 | 18.618 | 45 | −25.84605 |  | 0.0000 |
| VASP | r2scan+rvv10 | 500 | Sc1P1 | 18.618 | 45 | −25.84605 |  | 0.0000 |
| VASP | r2scan+rvv10 | 600 | Sc1P1 | 18.618 | 104 | −25.85796 | 0.212 | 0.0000 |
| VASP | r2scan+rvv10 (spin) | 500 | Al2Li6P4 | 16.582 | 11 | −83.34404 |  | 0.0753 |
| VASP | r2scan+rvv10 | 600 | Al2Li6P4 | 16.410 | 6 | −83.25833 | 0.024 | 0.0132 |
| VASP | r2scan+rvv10 | 600 | Al2Li6P4 | 16.410 | 22 | −83.37023 | −0.138 | 0.0824 |
| VASP | r2scan+rvv10 (spin) | 500 | Ga4Li12P8 | 16.342 | 8 | −181.24568 |  | 0.0680 |
| VASP | r2scan+rvv10 | 600 | Ga4Li12P8 | 16.317 | 5 | −180.97805 | 0.001 | 0.0183 |
| VASP | r2scan+rvv10 | 600 | Ga4Li12P8 | 16.317 | 14 | −181.31466 | −0.188 | 0.0776 |
| VASP | r2scan+rvv10 (spin) | 500 | Cr1Ga1 | 14.833 | 24 | −27.46741 |  | 0.0000 |
| VASP | r2scan+rvv10 (spin) | 600 | Cr1Ga1 | 14.677 | 72 | −27.49221 | −0.004 | 0.0000 |
| VASP | r2scan+rvv10 (spin) | 500 | Cr2Ga2 | 14.677 | 80 | −54.80537 |  | 0.0000 |
| VASP | r2scan+rvv10 (spin) | 500 | Cr1Ga1 | 14.677 | 144 | −27.46899 |  | 0.0000 |
| VASP | r2scan+rvv10 (spin) | 500 | Cr2Ga2 | 14.677 | 84 | −54.68678 |  | 0.0000 |
| VASP | r2scan+rvv10 (spin) | 500 | Cr1Ga1 | 14.677 | 147 | −27.47345 |  | 0.0000 |
| VASP | r2scan+rvv10 (spin) | 500 | Cr2Ga2 | 14.677 | 84 | −55.32666 |  | 0.0000 |
| VASP | r2scan+rvv10 (spin) | 500 | Cr1Ga1 | 14.677 | 165 | −27.47375 |  | 0.0000 |
| VASP | r2scan+rvv10 (spin) | 500 | Cr2Ga2 | 14.677 | 128 | −54.60684 |  | 0.0000 |
| VASP | r2scan+rvv10 (spin) | 500 | Cr2Ga2 | 14.677 | 132 | −54.65974 |  | 0.0000 |
| VASP | r2scan+rvv10 (spin) | 500 | Cr1Ga1 | 14.677 | 144 | −27.47334 |  | 0.0000 |
| VASP | r2scan+rvv10 (spin) | 600 | Cr2Ga2 | 14.574 | 21 | −55.49601 | 0.151 | 0.0000 |
| VASP | r2scan+rvv10 (spin) | 600 | Cr2Ga2 | 14.551 | 18 | −55.40694 | −0.036 | 0.0000 |
| VASP | r2scan+rvv10 (spin) | 600 | Cr2Ga2 | 14.551 | 163 | −55.43832 | 0.188 | 0.0000 |
| VASP | r2scan+rvv10 (spin) | 500 | Cr1Ga1 | 14.833 | 135 | −27.46931 |  | 0.0000 |
| VASP | r2scan+rvv10 (spin) | 500 | Cr2Ga2 | 14.833 | 75 | −54.85149 |  | 0.0000 |
| VASP | r2scan+rvv10 (spin) | 500 | Cr1Ga1 | 14.551 | 135 | −27.43910 |  | 0.0000 |
| VASP | r2scan+rvv10 (spin) | 500 | Cr2Ga2 | 14.551 | 75 | −55.40044 |  | 0.0000 |
| VASP | r2scan+rvv10 (spin) | 500 | Cr1Ga1 | 14.551 | 150 | −27.43866 |  | 0.0000 |
| VASP | r2scan+rvv10 (spin) | 500 | Cr2Ga2 | 14.551 | 140 | −54.59292 |  | 0.0000 |
| VASP | r2scan+rvv10 (spin) | 500 | Cr1Ga1 | 14.551 | 140 | −27.43798 |  | 0.0000 |
| VASP | r2scan+rvv10 (spin) | 500 | Cr6P3 | 12.386 | 12 | −128.93373 |  | 0.1734 |
| VASP | r2scan+rvv10 (spin) | 600 | Cr6P3 | 13.043 | 16 | −129.21149 | −0.016 | 0.0036 |
| VASP | r2scan+rvv10 (spin) | 600 | Cr6P3 | 12.958 | 16 | −129.19489 | −0.034 | 0.0005 |
| VASP | r2scan+rvv10 | 500 | Cr6P3 | 12.958 | 25 | −125.33324 |  | 0.0637 |
| VASP | r2scan+rvv10 (spin) | 500 | Cr6P3 | 12.958 | 25 | −129.07252 |  | 0.0095 |
| VASP | r2scan+rvv10 (spin) | 500 | Cr6P3 | 12.958 | 25 | −129.07253 |  | 0.0104 |
| VASP | r2scan+rvv10 (spin) | 500 | Cr6P3 | 12.958 | 45 | −128.34456 |  | 0.5289 |
| VASP | r2scan+rvv10 (spin) | 500 | Cr6P3 | 12.958 | 45 | −128.50558 |  | 0.8613 |
| VASP | r2scan+rvv10 (spin) | 500 | Cr12P6 | 12.958 | 19 | −256.29473 |  | 0.5970 |
| VASP | r2scan+rvv10 (spin) | 500 | Cr6P3 | 12.958 | 30 | −129.07531 |  | 0.0050 |
| VASP | r2scan+rvv10 (spin) | 500 | Cr6P3 | 14.787 | 25 | −126.39896 |  | 0.3599 |
| VASP | r2scan+rvv10 (spin) | 500 | Cr6P3 | 14.787 | 25 | −128.46457 |  | 0.0740 |
| VASP | r2scan+rvv10 (spin) | 500 | Cr6P3 | 14.787 | 45 | −127.71280 |  | 0.5589 |
| VASP | r2scan+rvv10 (spin) | 600 | Cr6P3 | 12.958 | 56 | −129.19627 | 0.484 | 0.0118 |
| VASP | r2scan+rvv10 (spin) | 500 | Ta2P2 | 15.657 | 14 | −123.34582 |  | 0.0943 |
| VASP | r2scan+rvv10 | 600 | Ta2P2 | 15.642 | 14 | −123.35941 | −0.018 | 0.0097 |
| VASP | r2scan+rvv10 | 600 | Ta2P2 | 15.642 | 60 | −123.33566 | 0.028 | 0.0106 |
| VASP | r2scan+rvv10 (spin) | 500 | Ta2P2 | 15.642 | 48 | −123.32049 |  | 0.0021 |
| VASP | r2scan+rvv10 | 500 | Ta2P2 | 15.642 | 48 | −123.32049 |  | 0.0020 |
| VASP | r2scan+rvv10 | 600 | Ta2P2 | 15.642 | 161 | −123.33529 | 0.004 | 0.0119 |
| VASP | r2scan+rvv10 (spin) | 500 | Ta4Fe4P4 | 12.434 | 12 | −308.11069 |  | 0.0379 |
| VASP | r2scan+rvv10 | 600 | Ta4Fe4P4 | 12.341 | 16 | −308.43106 | −0.136 | 0.0124 |
| VASP | r2scan+rvv10 (spin) | 500 | Ta4Fe4P4 | 12.341 | 40 | −308.11364 |  | 0.0335 |
| VASP | r2scan+rvv10 | 500 | Ta4Fe4P4 | 12.341 | 40 | −308.11364 |  | 0.0315 |
| VASP | r2scan+rvv10 (spin) | 500 | Ta4Fe4P4 | 12.341 | 40 | −308.11051 |  | 0.0341 |
| VASP | r2scan+rvv10 (spin) | 500 | Ta4Fe4P4 | 12.341 | 40 | −308.11364 |  | 0.0340 |
| VASP | r2scan+rvv10 (spin) | 500 | Ta4Fe4P4 | 12.341 | 40 | −308.11113 |  | 0.0329 |
| VASP | r2scan+rvv10 (spin) | 500 | Ta4Fe4P4 | 14.083 | 36 | −305.80570 |  | 0.5566 |
| VASP | r2scan+rvv10 (spin) | 500 | Ta4Fe4P4 | 14.083 | 36 | −306.07779 |  | 0.1844 |
| VASP | r2scan+rvv10 (spin) | 500 | Ta4Fe4P4 | 14.083 | 36 | −306.12407 |  | 0.1555 |
| VASP | r2scan+rvv10 (spin) | 600 | Ta4Fe4P4 | 12.332 | 16 | −308.43368 | −0.007 | 0.0181 |
| VASP | r2scan+rvv10 (spin) | 600 | Ta4Fe4P4 | 12.329 | 16 | −308.43406 | −0.080 | 0.0099 |
| VASP | r2scan+rvv10 (spin) | 600 | Ta4Fe4P4 | 12.346 | 16 | −308.43395 | 0.057 | 0.0317 |
| VASP | r2scan+rvv10 (spin) | 600 | Ta4Fe4P4 | 12.347 | 16 | −308.43407 | −0.083 | 0.0343 |
| VASP | r2scan+rvv10 | 600 | Ta4Fe4P4 | 12.341 | 69 | −308.41885 | 0.119 | 0.0257 |
